# Inelastic neutron scattering: Li4Fe2SnBr14, polymorph S20

The nominal charges in Li4Fe2SnBr14 are Li +1, Fe +3, Sn +4 and Br -1.

Inelastic neutron scattering of polymorph S20: peaks of a powder's coherent one-phonon spectrum at 20 K, from the learned potential's phonons, averaged over Q from 2 to 10 1/Å
A peak is a bin, 0.52 meV wide, that stands over three combined standard errors above the dip between it and any higher one. The search starts after the first bin that lies wholly above 0.1 THz, and at most the ten highest are listed.
| Energy (meV) | THz | S (fm² per meV and atom) | Standard error of S over ten batches of directions |
| --- | --- | --- | --- |
| 5.4 | 1.31 | 0.2834 | ±0.0121 |
| 7.5 | 1.81 | 0.3187 | ±0.0039 |
| 9.6 | 2.31 | 0.3344 | ±0.0060 |
| 13.2 | 3.18 | 0.2014 | ±0.0051 |
| 14.2 | 3.43 | 0.1820 | ±0.0030 |
| 15.2 | 3.68 | 0.2071 | ±0.0035 |
| 18.9 | 4.56 | 0.0792 | ±0.0019 |
| 20.4 | 4.93 | 0.0646 | ±0.0022 |
| 22.5 | 5.43 | 0.0801 | ±0.0022 |
| 23.5 | 5.68 | 0.0863 | ±0.0014 |

Limits and warnings
The bars cover the sampling alone. Incoherent scattering, absorption, scattering by several phonons and the modes' widths are left out, as is which Q and E an instrument can reach.
With the force constants interpolated between the supercell's own wave vectors, S20 has imaginary modes down to 0.20i THz, which are left out of any sum that meets them. At q = (1/27, 2/27, −11/27) in the conventional cell's reciprocal axes, interpolation gives 0.20i THz, and a supercell that holds that wave vector gives 0.33 THz. So that mode is an artefact of the interpolation.
In S20 47% of the rms force at 600 K isn't harmonic, so its values at that temperature and above are rough.
For Li in S20 51% of the rms force isn't harmonic at 300 K, so that element's motion is rough from there.
No separate long-range electric term is added to the phonons, so the splitting of longitudinal from transverse optical modes is missing at Γ and rough near it.
The potential has no spins, and magnetic scattering is left out.

Wall time and hardware
The phonons, the pair distributions and the neutron spectra together, in the learned potential, for S20 (42 atoms in the cell): 18 s on one H100 and 20 CPU cores, both shared with up to five other calculations.
